# Self-consistent phonons for F1-1: BaReMo5

Its self-consistent runs, the preliminary ones and those for corrections included. Energies and band edges depend on the cutoff and k-points, and different programs and functionals share no zero
| Program | Functional | Cutoff (eV) | Cell | Å³/atom | k-points | Energy (eV) | Pressure (GPa) | Largest force (eV/Å) |
| --- | --- | --- | --- | --- | --- | --- | --- | --- |
| Our DFT code | r2scan+rvv10 | 500 | Ba6Mo30Re6 | 21.703 | 6 | −250021.97573 | −0.242 | 0.0523 |
| Our DFT code | r2scan+rvv10 | 500 | Ba6Mo30Re6 | 21.639 | 15 | −250021.88872 | −0.001 | 0.0038 |
| Our DFT code | r2scan+rvv10 | 500 | Ba6Mo30Re6 | 21.639 | 25 | −250021.93181 | −0.007 | 0.0433 |
| Our DFT code | r2scan+rvv10 | 500 | Ba6Mo30Re6 | 21.639 | 32 | −250021.92304 | 0.021 | 0.0544 |
| Our DFT code | r2scan+rvv10 | 500 | Ba24Mo120Re24 | 22.692 | 8 | −1000065.87360 | −2.001 | 3.5210 |
| Our DFT code | r2scan+rvv10 | 500 | Ba24Mo120Re24 | 22.692 | 8 | −1000064.91740 | −2.440 | 5.8101 |
| Our DFT code | r2scan+rvv10 | 500 | Ba24Mo120Re24 | 22.692 | 8 | −1000068.79456 | −1.906 | 4.0604 |
| Our DFT code | r2scan+rvv10 | 500 | Ba24Mo120Re24 | 22.692 | 8 | −1000064.82692 | −1.099 | 4.3776 |
| Our DFT code | r2scan+rvv10 | 500 | Ba24Mo120Re24 | 22.692 | 8 | −1000064.81370 | −1.907 | 3.7694 |
| Our DFT code | r2scan+rvv10 | 500 | Ba24Mo120Re24 | 22.692 | 8 | −1000063.57447 | −1.999 | 3.6929 |
| Our DFT code | r2scan+rvv10 | 500 | Ba24Mo120Re24 | 22.692 | 8 | −1000065.62604 | −1.929 | 3.3508 |
| Our DFT code | r2scan+rvv10 | 500 | Ba24Mo120Re24 | 22.692 | 8 | −1000066.97827 | −1.782 | 3.5277 |
| Our DFT code | r2scan+rvv10 | 500 | Ba24Mo120Re24 | 22.692 | 8 | −1000064.78146 | −1.713 | 3.1512 |
| Our DFT code | r2scan+rvv10 | 500 | Ba24Mo120Re24 | 22.692 | 8 | −1000064.91342 | −1.538 | 3.9773 |
| Our DFT code | r2scan+rvv10 | 500 | Ba24Mo120Re24 | 22.692 | 8 | −1000066.81881 | −2.382 | 3.1954 |
| Our DFT code | r2scan+rvv10 | 500 | Ba24Mo120Re24 | 22.692 | 8 | −1000063.63275 | −1.486 | 4.2548 |
| Our DFT code | r2scan+rvv10 | 500 | Ba24Mo120Re24 | 22.692 | 8 | −1000064.01478 | −2.501 | 3.9658 |
| Our DFT code | r2scan+rvv10 | 500 | Ba24Mo120Re24 | 22.692 | 8 | −1000066.25532 | −1.722 | 4.9702 |
